# The study of a defect in HSE06 for S2: RbXeF3

Its self-consistent runs, the preliminary ones and those for corrections included. Energies and band edges depend on the cutoff and k-points, and different programs and functionals share no zero. A gap that is reported also takes in k-points off these meshes
| Program | Functional | Cutoff (eV) | Cell | Å³/atom | k-points | Energy (eV) | Band edges on its mesh (eV) | Pressure (GPa) | Largest force (eV/Å) |
| --- | --- | --- | --- | --- | --- | --- | --- | --- | --- |
| Our DFT code | r2scan+rvv10 | 500 | Rb4Xe4F12 | 20.596 | 12 | −44460.21291 | 2.6514 4.4691 | −0.226 | 0.0753 |
| Our DFT code | r2scan+rvv10 | 500 | Rb4Xe4F12 | 20.529 | 12 | −44460.21457 | 2.6886 4.5331 | −0.001 | 0.0013 |
| Our DFT code | r2scan+rvv10 | 500 | Rb4Xe4F12 | 20.529 | 27 | −44460.21471 | 2.6886 4.5272 | −0.002 | 0.0013 |
| Our DFT code | r2scan (the frozen core as stored) | 500 | Rb4Xe4F12 | 20.529 | 12 | −44478.72898 | 2.7059 4.5578 | 0.913 | 0.0233 |
| Our DFT code | r2scan (the frozen core as stored) | 500 | Rb4Xe4F12 | 20.529 | 27 | −44478.72911 | 2.7059 4.5517 | 0.912 | 0.0233 |
| Our DFT code | r2scan (the frozen core as stored) | 500 | Rb4Xe4F12 | 20.529 | 27 | −44478.72911 | 2.7059 4.5517 |  |  |
| Our DFT code | hse06 (the frozen core as stored) | 500 | Rb4Xe4F12 | 20.529 | 12 | −44382.16835 | 1.7498 4.9562 |  |  |
| Our DFT code | r2scan (the frozen core as stored) | 500 | Rb4Xe4F12 | 20.529 | 22 | −44478.72915 | 2.7059 4.5578 | 0.912 | 0.0233 |
| VASP | r2scan | 420 | Rb4Xe4F12 | 20.529 | 22 | −215.98438 |  | −0.059 | 0.8233 |
| VASP | r2scan+rvv10 | 420 | Rb4Xe4F12 | 20.529 | 22 | −211.00278 |  | −0.880 | 0.8556 |
| Our DFT code | r2scan | 500 | Rb4Xe4F12 | 20.529 | 12 | −44478.72636 | 2.7070 4.5573 | 0.910 | 0.0260 |
| Our DFT code | r2scan | 500 | Rb4Xe4F12 | 20.529 | 27 | −44478.72649 | 2.7070 4.5512 | 0.910 | 0.0260 |
| Our DFT code | r2scan | 500 | Rb4Xe4F12 | 20.529 | 12 | −44478.72636 | 2.7069 4.5573 |  |  |
| Our DFT code | r2scan | 500 | Rb4Xe4F12 | 20.529 | 22 | −44478.72645 | 2.7070 4.5573 |  |  |

Its other runs
| Program | Run | Functional | Cutoff or basis | Atoms | k-mesh | Charge | Energy (eV) | Levels round the gap (eV) |
| --- | --- | --- | --- | --- | --- | --- | --- | --- |
| VASP | supercell | pbesol | 300 eV | 80 | one point |  | −216.41972 | −3.296 −3.264 −1.966 −1.946 |
| VASP | supercell | pbesol | 300 eV | 79 | one point | +1 | −210.34276 | −3.259 −3.162 −2.075 −1.874 |
| VASP | supercell | pbesol | 300 eV | 79 | one point | +1 | −208.98823 | −3.630 −3.608 −3.605 −1.954 |
| VASP | supercell | pbesol | 300 eV | 79 | one point | +1 | −210.34182 | −3.253 −3.158 −2.078 −1.877 |
| VASP | supercell | pbesol | 300 eV | 79 | one point | -1 | −214.81335 | −3.328 −2.313 −2.263 −2.123 |
| VASP | supercell | pbesol | 300 eV | 79 | one point | -1 | −214.63519 | −3.345 −2.309 −2.282 −2.183 |
| VASP | supercell | pbesol | 300 eV | 79 | one point |  | −212.65058 | −3.344 −2.508 −2.055 −1.909; −3.342 −3.338 −2.055 −1.995 |
| VASP | supercell | pbesol | 300 eV | 79 | one point |  | −212.65077 | −3.331 −2.508 −2.068 −1.922; −3.334 −3.329 −2.068 −1.991 |
| VASP | supercell | pbesol | 300 eV | 79 | one point |  | −212.64958 | −3.346 −2.488 −2.065 −1.919; −3.344 −3.340 −2.065 −1.978 |
| VASP | supercell | r2scan+rvv10 | 420 eV | 80 | one point |  | −844.47548 | −3.676 −3.651 −1.996 −1.992 |
| VASP | supercell | r2scan+rvv10 | 420 eV | 79 | one point | +1 | −836.94809 | −3.644 −3.549 −2.120 −1.899 |
| VASP | supercell | r2scan+rvv10 | 420 eV | 79 | one point | -1 | −841.85984 | −3.261 −2.632 −2.334 −2.176 |
| VASP | supercell | r2scan+rvv10 | 420 eV | 79 | one point |  | −839.57491 | −3.751 −3.104 −2.094 −1.931; −3.750 −3.741 −2.094 −1.999 |
| VASP | supercell | pbesol | 300 eV | 80 | one point |  | −216.42671 | −3.283 −3.259 −1.960 −1.947 |
| VASP | supercell | hse06 | 420 eV | 79 | one point | +1 | −266.90025 | −4.621 −4.536 −1.679 −1.459 |
| VASP | supercell | hse06 | 420 eV | 80 | one point |  | −274.43969 | −4.632 −4.600 −1.593 −1.590 |
| VASP | supercell | hse06 | 420 eV | 79 | one point |  | −269.36028 | −4.734 −3.727 −1.678 −1.504; −4.737 −4.679 −1.678 −1.581 |
| VASP | supercell | hse06 | 420 eV | 79 | one point | -1 | −271.12950 | −3.784 −2.926 −1.913 −1.744 |
